# A search under pressure: Sr2Eu2MnMo12Pb7O36

DFT here is VASP in r²SCAN+rVV10.

Eu2MoO6 at 20 GPa, as DFT relaxed it:
P-1; a 5.884, b 6.496, c 6.757, α 96.5, β 114.5, γ 114.7
Eu 2i 0.571 0.391 0.727
Eu 2i 0.216 0.765 0.742
Mo 2i 0.035 0.871 0.180
O 2i 0.273 0.520 0.533
O 2i 0.203 0.984 0.486
O 2i 0.121 0.190 0.177
O 2i 0.654 0.091 0.855
O 2i 0.356 0.236 0.940
O 2i 0.057 0.443 0.854
Eu has 8 O at 2.23–2.55 Å; Mo has 6 O at 1.78–2.12 Å.

VASP's OSZICAR for Eu2MoO6 at 20 GPa, and the stress from its OUTCAR, to which the script adds a correction for the finite basis (the Pulay stress):
       N       E                     dE             d eps       ncg     rms          rms(c)
DAV:   1    -0.328248912091E+03   -0.32825E+03   -0.94755E-05 33190   0.304E-02    0.117E-02
DAV:   2    -0.328248913116E+03   -0.10253E-05   -0.98602E-06 20890   0.158E-02    0.953E-03
DAV:   3    -0.328248913267E+03   -0.15137E-06   -0.14303E-06 18380   0.936E-03    0.740E-03
DAV:   4    -0.328248913546E+03   -0.27901E-06   -0.11782E-06 16740   0.751E-03    0.612E-03
DAV:   5    -0.328248913630E+03   -0.84063E-07   -0.84836E-07 15160   0.694E-03
   1 F= -.32824891E+03 E0= -.32824891E+03  d E =-.429054E-14  mag=    24.0000
  in kB     192.44751   192.29386   192.72702     0.26939    -0.10985    -0.03948
  external pressure =      192.49 kB  Pullay stress =        0.00 kB

EuMnO3 at 20 GPa, as DFT relaxed it:
Pnma; a 5.230, b 7.420, c 5.277, α 90.0, β 90.0, γ 90.0
Eu 4c 0.478 0.250 0.503
Mn 4b 0.500 0.000 0.000
O 8d 0.779 0.970 0.221
O 4c 0.997 0.750 0.559
Eu has 9 O at 2.35–2.77 Å; Mn has 6 O at 1.88 Å.

VASP's OSZICAR for EuMnO3 at 20 GPa, and the stress from its OUTCAR, to which the script adds a correction for the finite basis (the Pulay stress):
       N       E                     dE             d eps       ncg     rms          rms(c)
DAV:   1     0.483565160850E+04    0.48357E+04   -0.82657E+04 35097   0.264E+03
DAV:   2     0.925560211249E+03   -0.39101E+04   -0.35254E+04 34911   0.103E+03
DAV:   3    -0.184888371407E+03   -0.11104E+04   -0.96384E+03 48237   0.524E+02
DAV:   4    -0.415335989772E+03   -0.23045E+03   -0.20510E+03 57612   0.283E+02
DAV:   5    -0.438193987444E+03   -0.22858E+02   -0.21659E+02 59103   0.113E+02
DAV:   6    -0.440392068171E+03   -0.21981E+01   -0.20658E+01 59859   0.269E+01    0.109E+02
DAV:   7    -0.344286306334E+03    0.96106E+02   -0.10261E+02 52362   0.137E+02    0.560E+01
DAV:   8    -0.348388940481E+03   -0.41026E+01   -0.31540E+01 56664   0.469E+01    0.565E+01
DAV:   9    -0.345528916313E+03    0.28600E+01   -0.12010E+01 57429   0.532E+01    0.585E+01
DAV:  10    -0.347792346615E+03   -0.22634E+01   -0.35509E+00 56916   0.160E+01    0.718E+01
DAV:  11    -0.345508070343E+03    0.22843E+01   -0.17170E+01 53505   0.409E+01    0.422E+01
DAV:  12    -0.345182135686E+03    0.32593E+00   -0.22045E+00 52533   0.241E+01    0.260E+01
DAV:  13    -0.345229838750E+03   -0.47703E-01   -0.61301E-01 58536   0.478E+00    0.291E+01
DAV:  14    -0.345197232904E+03    0.32606E-01   -0.10507E+00 46404   0.114E+01    0.105E+01
DAV:  15    -0.345230029744E+03   -0.32797E-01   -0.51975E-01 58635   0.332E+00    0.751E+00
DAV:  16    -0.345240030770E+03   -0.10001E-01   -0.19566E-01 59481   0.259E+00    0.504E+00
DAV:  17    -0.345226177322E+03    0.13853E-01   -0.16797E-01 59859   0.215E+00    0.596E+00
DAV:  18    -0.345230075421E+03   -0.38981E-02   -0.88997E-02 59904   0.185E+00    0.369E+00
DAV:  19    -0.345234196374E+03   -0.41210E-02   -0.64158E-02 59841   0.108E+00    0.304E+00
DAV:  20    -0.345236336459E+03   -0.21401E-02   -0.46293E-02 59904   0.128E+00    0.137E+00
DAV:  21    -0.345239349805E+03   -0.30133E-02   -0.34534E-02 59904   0.755E-01    0.125E+00
DAV:  22    -0.345241849282E+03   -0.24995E-02   -0.24917E-02 59904   0.690E-01    0.110E+00
DAV:  23    -0.345243526723E+03   -0.16774E-02   -0.18529E-02 59886   0.527E-01    0.107E+00
DAV:  24    -0.345244441178E+03   -0.91446E-03   -0.13177E-02 58410   0.617E-01    0.584E-01
DAV:  25    -0.345245114577E+03   -0.67340E-03   -0.10506E-02 59904   0.420E-01    0.185E-01
DAV:  26    -0.345245937513E+03   -0.82294E-03   -0.76445E-03 58005   0.390E-01    0.274E-01
DAV:  27    -0.345246523759E+03   -0.58625E-03   -0.58357E-03 59904   0.261E-01    0.274E-01
DAV:  28    -0.345246952442E+03   -0.42868E-03   -0.43675E-03 59895   0.244E-01    0.231E-01
DAV:  29    -0.345247259661E+03   -0.30722E-03   -0.31811E-03 59904   0.202E-01    0.161E-01
DAV:  30    -0.345247487184E+03   -0.22752E-03   -0.22213E-03 58131   0.195E-01    0.579E-02
DAV:  31    -0.345247668815E+03   -0.18163E-03   -0.17546E-03 59607   0.140E-01    0.275E-02
DAV:  32    -0.345247799968E+03   -0.13115E-03   -0.13310E-03 59184   0.132E-01    0.158E-02
DAV:  33    -0.345247900286E+03   -0.10032E-03   -0.98189E-04 51939   0.998E-02    0.245E-02
DAV:  34    -0.345247971508E+03   -0.71222E-04   -0.72439E-04 47466   0.890E-02    0.305E-02
DAV:  35    -0.345248022833E+03   -0.51325E-04   -0.52784E-04 40869   0.719E-02    0.336E-02
DAV:  36    -0.345248061297E+03   -0.38464E-04   -0.39440E-04 36864   0.616E-02    0.328E-02
DAV:  37    -0.345248087866E+03   -0.26569E-04   -0.28923E-04 34137   0.557E-02    0.342E-02
DAV:  38    -0.345248107137E+03   -0.19271E-04   -0.20387E-04 30924   0.494E-02    0.318E-02
DAV:  39    -0.345248124086E+03   -0.16949E-04   -0.16149E-04 29376   0.421E-02    0.130E-02
DAV:  40    -0.345248135960E+03   -0.11874E-04   -0.11979E-04 26829   0.367E-02    0.108E-02
DAV:  41    -0.345248145283E+03   -0.93232E-05   -0.91521E-05 26451   0.328E-02    0.803E-03
DAV:  42    -0.345248151920E+03   -0.66370E-05   -0.67220E-05 25020   0.307E-02    0.881E-03
DAV:  43    -0.345248156866E+03   -0.49459E-05   -0.49473E-05 24318   0.271E-02
   1 F= -.34524816E+03 E0= -.34519532E+03  d E =-.105683E+00  mag=    40.0000
  in kB     182.09721   187.73375   182.43720     0.00000     0.00000     0.00000
  external pressure =      184.09 kB  Pullay stress =        0.00 kB

PbO at 20 GPa, as DFT relaxed it:
Pbcm; a 5.327, b 4.813, c 4.591, α 90.0, β 90.0, γ 90.0
Pb 4d 0.761 0.510 0.750
O 4d 0.648 0.058 0.750
Pb has 4 O at 2.20–2.40 Å.

VASP's OSZICAR for PbO at 20 GPa, and the stress from its OUTCAR, to which the script adds a correction for the finite basis (the Pulay stress):
       N       E                     dE             d eps       ncg     rms          rms(c)
DAV:   1    -0.253821290321E+03   -0.25382E+03   -0.15628E+00  5056   0.156E+01    0.872E-01
DAV:   2    -0.253830021906E+03   -0.87316E-02   -0.13622E-01  5632   0.369E+00    0.470E-01
DAV:   3    -0.253831527425E+03   -0.15055E-02   -0.12243E-02  5576   0.115E+00    0.160E-01
DAV:   4    -0.253831808147E+03   -0.28072E-03   -0.64376E-04  5584   0.296E-01    0.690E-02
DAV:   5    -0.253831854288E+03   -0.46140E-04   -0.23413E-04  5512   0.154E-01    0.132E-02
DAV:   6    -0.253831855828E+03   -0.15404E-05   -0.10721E-05  4424   0.449E-02
   1 F= -.25383186E+03 E0= -.25383186E+03  d E =-.283535E-47
  in kB     199.15470   199.01516   197.77062     0.00000    -0.00000     0.00000
  external pressure =      198.65 kB  Pullay stress =        0.00 kB

MoPbO3 at 20 GPa, as DFT relaxed it:
Pm-3m; a 3.882, b 3.882, c 3.882, α 90.0, β 90.0, γ 90.0
Mo 1a 0.000 0.000 0.000
Pb 1b 0.500 0.500 0.500
O 3d 0.000 0.000 0.500
Mo has 6 O at 1.94 Å; Pb has 12 O at 2.75 Å.

VASP's OSZICAR for MoPbO3 at 20 GPa, and the stress from its OUTCAR, to which the script adds a correction for the finite basis (the Pulay stress):
       N       E                     dE             d eps       ncg     rms          rms(c)
DAV:   1     0.601377812825E+03    0.60138E+03   -0.28568E+04  9000   0.219E+03
DAV:   2    -0.433285066163E+02   -0.64471E+03   -0.58526E+03  8568   0.886E+02
DAV:   3    -0.129058001275E+03   -0.85729E+02   -0.82569E+02  8376   0.300E+02
DAV:   4    -0.134671744312E+03   -0.56137E+01   -0.55902E+01  8592   0.882E+01
DAV:   5    -0.135092515189E+03   -0.42077E+00   -0.42068E+00  8984   0.197E+01
DAV:   6    -0.135108629128E+03   -0.16114E-01   -0.16113E-01  9576   0.358E+00    0.203E+01
DAV:   7    -0.109154887437E+03    0.25954E+02   -0.59751E+00  9152   0.403E+01    0.959E+00
DAV:   8    -0.107735328371E+03    0.14196E+01   -0.53507E+00 10320   0.230E+01    0.489E+00
DAV:   9    -0.107884500504E+03   -0.14917E+00   -0.32883E-01  8200   0.534E+00    0.458E+00
DAV:  10    -0.107951516922E+03   -0.67016E-01   -0.16443E-01  8688   0.497E+00    0.116E+00
DAV:  11    -0.107966016625E+03   -0.14500E-01   -0.26941E-02  8416   0.139E+00    0.554E-01
DAV:  12    -0.107966207872E+03   -0.19125E-03   -0.57543E-03  9840   0.131E+00    0.236E-01
DAV:  13    -0.107966447788E+03   -0.23992E-03   -0.64600E-04  9288   0.279E-01    0.153E-01
DAV:  14    -0.107966703465E+03   -0.25568E-03   -0.22713E-04  9608   0.238E-01    0.762E-02
DAV:  15    -0.107966764293E+03   -0.60829E-04   -0.12718E-04  8720   0.115E-01    0.257E-02
DAV:  16    -0.107966774571E+03   -0.10278E-04   -0.15102E-05  8864   0.327E-02    0.201E-02
DAV:  17    -0.107966784203E+03   -0.96320E-05   -0.43417E-06  6696   0.163E-02    0.170E-02
DAV:  18    -0.107966798528E+03   -0.14325E-04   -0.20459E-05  8792   0.353E-02    0.110E-02
DAV:  19    -0.107966808366E+03   -0.98372E-05   -0.20584E-05  8736   0.297E-02    0.633E-03
DAV:  20    -0.107966813121E+03   -0.47555E-05   -0.99684E-06  8536   0.239E-02    0.269E-03
DAV:  21    -0.107966814669E+03   -0.15481E-05   -0.86028E-07  4248   0.851E-03    0.219E-03
DAV:  22    -0.107966814749E+03   -0.80203E-07   -0.38905E-07  4088   0.829E-03
   1 F= -.10796681E+03 E0= -.10796058E+03  d E =-.124630E-01  mag=     0.2033
  in kB     193.29656   193.29656   193.29656     0.00000     0.00000    -0.00000
  external pressure =      193.30 kB  Pullay stress =        0.00 kB

SrMo5O8 at 20 GPa, as DFT relaxed it:
P21/c; a 7.352, b 8.875, c 9.668, α 90.0, β 109.4, γ 90.0
Sr 4e 0.745 0.503 0.542
Mo 4e 0.107 0.886 0.482
Mo 4e 0.882 0.882 0.681
Mo 4e 0.676 0.872 0.385
Mo 4e 0.312 0.870 0.296
Mo 4e 0.497 0.876 0.586
O 4e 0.896 0.002 0.846
O 4e 0.501 0.782 0.933
O 4e 0.492 0.004 0.230
O 4e 0.901 0.753 0.017
O 4e 0.294 0.757 0.113
O 4e 0.702 0.761 0.212
O 4e 0.101 0.760 0.824
O 4e 0.880 0.001 0.326
Sr has 10 O at 2.49–2.74 Å; Mo has 4 or 5 O at 1.89–2.11 Å; Mo–Mo contacts of 2.53–2.92 Å.

VASP's OSZICAR for SrMo5O8 at 20 GPa, and the stress from its OUTCAR, to which the script adds a correction for the finite basis (the Pulay stress):
       N       E                     dE             d eps       ncg     rms          rms(c)
DAV:   1    -0.918061344639E+03   -0.91806E+03   -0.14734E+01 13407   0.172E+01    0.197E+01
DAV:   2    -0.917545773946E+03    0.51557E+00   -0.39812E+00 14145   0.154E+01    0.115E+01
DAV:   3    -0.917457284317E+03    0.88490E-01   -0.14863E+00 14235   0.996E+00    0.683E+00
DAV:   4    -0.917204621304E+03    0.25266E+00   -0.50993E-01 14199   0.594E+00    0.142E+00
DAV:   5    -0.917204038273E+03    0.58303E-03   -0.16339E-01 14091   0.277E+00    0.772E-01
DAV:   6    -0.917202808529E+03    0.12297E-02   -0.37379E-02 14028   0.116E+00    0.396E-01
DAV:   7    -0.917203679240E+03   -0.87071E-03   -0.48547E-03 14361   0.278E-01    0.327E-01
DAV:   8    -0.917203915862E+03   -0.23662E-03   -0.65584E-04 14415   0.132E-01    0.115E-01
DAV:   9    -0.917203898525E+03    0.17337E-04   -0.25132E-04 12840   0.115E-01    0.471E-02
DAV:  10    -0.917203876223E+03    0.22301E-04   -0.44987E-05  7746   0.626E-02    0.243E-02
DAV:  11    -0.917203878449E+03   -0.22256E-05   -0.19129E-05  6486   0.245E-02
   1 F= -.91720388E+03 E0= -.91720388E+03  d E =-.360026E-10
  in kB     192.34680   194.50742   193.84374     0.00000     0.00000    -0.99444
  external pressure =      193.57 kB  Pullay stress =        0.00 kB

SrMoO4 at 20 GPa, as DFT relaxed it:
P212121; a 3.817, b 5.390, c 12.824, α 90.0, β 90.0, γ 90.0
Sr 4a 0.992 0.638 0.863
Mo 4a 0.963 0.361 0.134
O 4a 0.005 0.111 0.050
O 4a 0.984 0.124 0.447
O 4a 0.509 0.874 0.341
O 4a 0.508 0.357 0.747
Sr has 12 O at 2.44–2.89 Å; Mo has 6 O at 1.73–2.11 Å.

VASP's OSZICAR for SrMoO4 at 20 GPa, and the stress from its OUTCAR, to which the script adds a correction for the finite basis (the Pulay stress):
       N       E                     dE             d eps       ncg     rms          rms(c)
DAV:   1    -0.340414906729E+03   -0.34041E+03   -0.81639E+00  9280   0.262E+01    0.205E+01
DAV:   2    -0.339499652894E+03    0.91525E+00   -0.54735E+00 10172   0.270E+01    0.124E+01
DAV:   3    -0.338992044292E+03    0.50761E+00   -0.15589E+00  9672   0.142E+01    0.785E+00
DAV:   4    -0.338950446741E+03    0.41598E-01   -0.52268E-01  9130   0.394E+00    0.135E+00
DAV:   5    -0.338927665080E+03    0.22782E-01   -0.58468E-02  9560   0.216E+00    0.549E-01
DAV:   6    -0.338928708800E+03   -0.10437E-02   -0.36352E-02  9024   0.874E-01    0.275E-01
DAV:   7    -0.338927943803E+03    0.76500E-03   -0.22317E-03  9080   0.446E-01    0.941E-02
DAV:   8    -0.338927986497E+03   -0.42694E-04   -0.12990E-03  8600   0.188E-01    0.738E-02
DAV:   9    -0.338927939824E+03    0.46673E-04   -0.91996E-05  7912   0.856E-02    0.272E-02
DAV:  10    -0.338927935112E+03    0.47122E-05   -0.45839E-05  7320   0.342E-02
   1 F= -.33892794E+03 E0= -.33892794E+03  d E =-.254950E-46
  in kB     197.34233   196.06551   194.52961     0.00000     0.00000     0.00000
  external pressure =      195.98 kB  Pullay stress =        0.00 kB
